# Fermi surface and conduction: LuGa2W3, polymorph S4

LuGa2W3 is treated as an alloy, with no charges.

The Fermi surface of state S4, which stands for 100% of the polymorph at 300 K (VASP, r²SCAN without spin polarisation or U; no spin–orbit coupling; BoltzTraP2; directions are Cartesian; ± is the change on a mesh twice as coarse)
| Quantity at 300 K | Value |
| --- | --- |
| Bands that are partly filled | 5 |
| The widest one's width (eV) | 0.74 |
| States per eV and atom | 0.23 ± 0.04 |
| Mean σ/τ (10¹⁹ S/(m s)) | 6.8 ± 1.7 |
| Unscreened plasma energy along (−0.03, 0.00, 1.00) (eV) | 1.38 ± 0.20 |
| Unscreened plasma energy along (0.00, 1.00, 0.00) (eV) | 2.0 ± 0.6 |
| Unscreened plasma energy along (1.00, 0.00, 0.03) (eV) | 2.03 ± 0.05 |
| Root mean square speed (10⁶ m/s) | 0.31 |
| Resistivity times free path, for grains side by side (10⁻¹⁶ Ω m²) | 49.3 ± 1.9 |
| Seebeck coefficient with one time between collisions (μV/K) | +6 ± 10 |

Conditions
With the bands that adjoin them, those at the Fermi level span at least 2.3 eV. A large cell folds its bands, so one band's width doesn't show that the electrons are localised. Two bands touch within 0.1 eV of the Fermi level. The Fourier series rounds that crossing, which tends to make the density of states too high and the speeds too low. Spin–orbit coupling, which is strong on W, may split bands and reshape the sheets.

Wall time and hardware
VASP, r²SCAN, the density and the bands on the dense mesh, with their sums; 48 atoms; 12461 s on 60 CPUs (Intel Xeon)
